# Searches of neighbouring compositions: K2TlAgHg2Sb6O18

DFT here is VASP in r²SCAN+rVV10. “The potential” is a learned interatomic potential.

TlAgSb2O6, as DFT relaxed it:
Cc; a 12.657, b 7.325, c 12.688, α 90.0, β 109.4, γ 90.0
Tl 4a 0.097 0.270 0.782
Tl 4a 0.297 0.615 0.734
Ag 4a 0.763 0.740 0.009
Ag 4a 0.763 0.492 0.254
Sb 4a 0.004 0.750 0.756
Sb 4a 0.753 0.753 0.506
Sb 4a 0.002 0.503 0.504
Sb 4a 0.504 0.502 0.509
O 4a 0.163 0.450 0.539
O 4a 0.841 0.553 0.468
O 4a 0.667 0.553 0.547
O 4a 0.969 0.254 0.546
O 4a 0.164 0.750 0.846
O 4a 0.971 0.943 0.849
O 4a 0.040 0.560 0.665
O 4a 0.342 0.450 0.468
O 4a 0.967 0.546 0.842
O 4a 0.039 0.753 0.470
O 4a 0.842 0.760 0.668
O 4a 0.039 0.950 0.669
Tl has 5 O at 2.54–2.90 Å; Ag has 6 O at 2.47–2.73 Å; Sb has 6 O at 1.96–1.99 Å.

The relaxation of TlAgSb2O6 on the coarser k-mesh, printed by the script:
step   energy/eV  volume/Å³  force/(eV/Å)  pressure/GPa  cycles
   1  -679.43991    545.298        0.1865          3.11      12
   2  -679.55123    554.125        0.0175         0.144      19
   3   -679.5522    554.744        0.0166         0.202      16
   4   -679.5508    556.079        0.0419        -0.109      16
   5  -679.55153    555.904        0.0093        -0.201      15
   6  -679.55204    555.213        0.0059        -0.151      16
   7  -679.55058     553.62        0.0183          0.29      15
   8  -679.55214    554.679        0.0059         0.091      19

VASP's OSZICAR for TlAgSb2O6, on the final 4×4×2 k-mesh:
       N       E                     dE             d eps       ncg     rms          rms(c)
DAV:   1    -0.679525530712E+03   -0.67953E+03   -0.87932E+00 12616   0.265E+01    0.353E+00
DAV:   2    -0.679565966239E+03   -0.40436E-01   -0.10339E+00 13760   0.109E+01    0.194E+00
DAV:   3    -0.679577793437E+03   -0.11827E-01   -0.23900E-01 13696   0.529E+00    0.870E-01
DAV:   4    -0.679581998457E+03   -0.42050E-02   -0.54077E-02 13776   0.209E+00    0.701E-01
DAV:   5    -0.679583499400E+03   -0.15009E-02   -0.11123E-02 13776   0.853E-01    0.538E-01
DAV:   6    -0.679583283637E+03    0.21576E-03   -0.98341E-03 13352   0.116E+00    0.251E-01
DAV:   7    -0.679583287916E+03   -0.42783E-05   -0.19783E-03 13256   0.443E-01    0.413E-02
DAV:   8    -0.679583331877E+03   -0.43962E-04   -0.44357E-04 10888   0.165E-01    0.377E-02
DAV:   9    -0.679583337377E+03   -0.55003E-05   -0.14452E-04  8176   0.122E-01    0.276E-02
DAV:  10    -0.679583336348E+03    0.10296E-05   -0.34085E-05  6048   0.816E-02
   1 F= -.67958334E+03 E0= -.67958334E+03  d E =-.809593E-22

TlAgHg2Sb4O12, as DFT relaxed it:
Pc; a 7.312, b 7.337, c 12.696, α 90.0, β 124.9, γ 90.0
Tl 2a 0.685 0.275 0.058
Ag 2a 0.991 0.004 0.246
Hg 2a 0.079 0.799 0.465
Hg 2a 0.075 0.614 0.290
Sb 2a 0.483 0.503 0.247
Sb 2a 0.474 0.245 0.496
Sb 2a 0.477 0.001 0.247
Sb 2a 0.973 0.256 0.493
O 2a 0.795 0.059 0.369
O 2a 0.420 0.448 0.377
O 2a 0.544 0.558 0.120
O 2a 0.410 0.253 0.177
O 2a 0.800 0.454 0.374
O 2a 0.397 0.052 0.368
O 2a 0.150 0.958 0.111
O 2a 0.152 0.744 0.922
O 2a 0.542 0.753 0.316
O 2a 0.154 0.561 0.132
O 2a 0.546 0.951 0.120
O 2a 0.795 0.757 0.066
Tl has 4 O at 2.62–2.87 Å; Ag has 6 O at 2.47–2.71 Å; Hg has 3 O at 2.41–2.60 Å; Sb has 6 O at 1.95–2.04 Å.

The relaxation of TlAgHg2Sb4O12 on the coarser k-mesh, printed by the script:
step   energy/eV  volume/Å³  force/(eV/Å)  pressure/GPa  cycles
   1  -729.43803    549.036        0.1989         3.366      12
   2  -729.57363    557.942        0.0454         0.211      15
   3  -729.57133    559.331        0.0641         0.021      16
   4  -729.51164    561.227         0.289        -0.857      26
   5  -729.56542    559.523        0.1263        -0.189      24
   6  -729.56987    559.352        0.0442        -0.144      17
   7  -729.56927    559.198        0.0695        -0.147      18
   8  -729.57111     558.92        0.1402          0.06      19
   9  -729.55922    557.059        0.1749         0.153      41
  10  -729.57202    558.386        0.0389         0.069      17

VASP's OSZICAR for TlAgHg2Sb4O12, on the final 3×3×3 k-mesh:
       N       E                     dE             d eps       ncg     rms          rms(c)
DAV:   1    -0.729567516489E+03   -0.72957E+03   -0.89351E+00  9392   0.304E+01    0.443E+00
DAV:   2    -0.729577193915E+03   -0.96774E-02   -0.96662E-01  9840   0.130E+01    0.232E+00
DAV:   3    -0.729587970319E+03   -0.10776E-01   -0.22775E-01 10016   0.574E+00    0.107E+00
DAV:   4    -0.729592688314E+03   -0.47180E-02   -0.46953E-02 10008   0.205E+00    0.755E-01
DAV:   5    -0.729593871035E+03   -0.11827E-02   -0.11053E-02 10040   0.816E-01    0.438E-01
DAV:   6    -0.729593764717E+03    0.10632E-03   -0.37998E-03  9848   0.729E-01    0.138E-01
DAV:   7    -0.729593874160E+03   -0.10944E-03   -0.15308E-03  9728   0.304E-01    0.412E-02
DAV:   8    -0.729593918269E+03   -0.44109E-04   -0.46129E-04  8656   0.193E-01    0.245E-02
DAV:   9    -0.729593931755E+03   -0.13486E-04   -0.14281E-04  6360   0.119E-01    0.150E-02
DAV:  10    -0.729593931058E+03    0.69666E-06   -0.47857E-05  4696   0.834E-02
   1 F= -.72959393E+03 E0= -.72959393E+03  d E =-.181091E-25

KTlHg2Sb4O12, as DFT relaxed it:
P312; a 5.332, b 5.332, c 13.049, α 90.0, β 90.0, γ 120.0
K 1b 0.000 0.000 0.500
Tl 1e 0.667 0.333 0.000
Hg 2g 0.000 0.000 0.101
Sb 2i 0.667 0.333 0.717
Sb 2h 0.333 0.667 0.279
O 6l 0.002 0.625 0.360
O 6l 0.384 0.002 0.190
K has 6 O at 2.71 Å; Tl has 6 O at 2.98 Å; Hg has 3 O at 2.35 Å; Sb has 6 O at 1.96–2.04 Å.

The relaxation of KTlHg2Sb4O12 on the coarser k-mesh, printed by the script:
step   energy/eV  volume/Å³  force/(eV/Å)  pressure/GPa  cycles
   1  -356.76645    316.454        0.3935         2.764      14
   2  -356.78578    322.817         0.383         1.382      16
   3  -356.82481    321.674        0.0511         0.147      12
   4  -356.82606     321.33        0.0175         0.062      13

VASP's OSZICAR for KTlHg2Sb4O12, on the final 5×5×2 k-mesh:
       N       E                     dE             d eps       ncg     rms          rms(c)
DAV:   1    -0.356859777861E+03   -0.35686E+03   -0.46433E+00  4800   0.283E+01    0.347E+00
DAV:   2    -0.356814287806E+03    0.45490E-01   -0.60475E-01  4960   0.138E+01    0.191E+00
DAV:   3    -0.356822392438E+03   -0.81046E-02   -0.19030E-01  4944   0.554E+00    0.106E+00
DAV:   4    -0.356825104400E+03   -0.27120E-02   -0.36536E-02  4960   0.236E+00    0.790E-01
DAV:   5    -0.356826754704E+03   -0.16503E-02   -0.82621E-03  4960   0.132E+00    0.425E-01
DAV:   6    -0.356825885156E+03    0.86955E-03   -0.44494E-03  4912   0.128E+00    0.617E-02
DAV:   7    -0.356825990586E+03   -0.10543E-03   -0.14865E-03  4960   0.372E-01    0.704E-02
DAV:   8    -0.356826020284E+03   -0.29697E-04   -0.28559E-04  4248   0.197E-01    0.805E-02
DAV:   9    -0.356826032551E+03   -0.12267E-04   -0.85642E-05  3656   0.893E-02    0.855E-02
DAV:  10    -0.356826035910E+03   -0.33591E-05   -0.42490E-05  3480   0.942E-02
   1 F= -.35682604E+03 E0= -.35682604E+03  d E =-.751165E-35

HgSbO3, as DFT relaxed it:
P-31m; a 5.289, b 5.289, c 7.510, α 90.0, β 90.0, γ 120.0
Hg 2e 0.000 0.000 0.830
Sb 2d 0.333 0.667 0.500
O 6k 0.373 0.000 0.646
Hg has 3 O at 2.41 Å; Sb has 6 O at 2.00 Å.

The relaxation of HgSbO3 on the coarser k-mesh, printed by the script:
step   energy/eV  volume/Å³  force/(eV/Å)  pressure/GPa  cycles
   1  -194.56881    184.087        0.1447        -1.063       8
   2  -194.57712    181.763        0.0291         0.045      13
   3  -194.57724    181.928         0.002         0.018      16

VASP's OSZICAR for HgSbO3, on the final 5×5×3 k-mesh:
       N       E                     dE             d eps       ncg     rms          rms(c)
DAV:   1    -0.194665624547E+03   -0.19467E+03   -0.45703E+00  3024   0.412E+01    0.362E+00
DAV:   2    -0.194571294423E+03    0.94330E-01   -0.38803E-01  3184   0.170E+01    0.205E+00
DAV:   3    -0.194577184539E+03   -0.58901E-02   -0.91013E-02  3168   0.271E+00    0.733E-01
DAV:   4    -0.194577090419E+03    0.94119E-04   -0.88935E-03  3160   0.210E+00    0.456E-01
DAV:   5    -0.194577374639E+03   -0.28422E-03   -0.17158E-03  3032   0.621E-01    0.128E-01
DAV:   6    -0.194577338476E+03    0.36163E-04   -0.25030E-04  3128   0.234E-01    0.630E-02
DAV:   7    -0.194577340094E+03   -0.16177E-05   -0.35066E-05  2520   0.841E-02    0.223E-02
DAV:   8    -0.194577342334E+03   -0.22397E-05   -0.16842E-06  1408   0.296E-02
   1 F= -.19457734E+03 E0= -.19457734E+03  d E =-.333510E-67

SbO2, as DFT relaxed it:
C2/c; a 12.095, b 4.851, c 5.379, α 90.0, β 104.8, γ 90.0
Sb 4e 0.000 0.717 0.250
Sb 4d 0.250 0.250 0.500
O 8f 0.406 0.088 0.534
O 8f 0.308 0.558 0.330
Sb has 4 or 6 O at 1.97–2.21 Å.

The relaxation of SbO2 on the coarser k-mesh, printed by the script:
step   energy/eV  volume/Å³  force/(eV/Å)  pressure/GPa  cycles
   1  -166.11003    154.881         0.051        -1.484      11
   2    -166.117    151.796        0.0695         0.104      10
   3  -166.12008    151.996        0.0411         0.566      13
   4  -166.12313    152.565        0.0102          0.02      11

VASP's OSZICAR for SbO2, on the final 5×5×4 k-mesh:
       N       E                     dE             d eps       ncg     rms          rms(c)
DAV:   1    -0.166796881262E+03   -0.16680E+03   -0.56520E+00 14340   0.513E+01    0.557E+00
DAV:   2    -0.166108188188E+03    0.68869E+00   -0.16240E+00 13716   0.402E+01    0.106E+00
DAV:   3    -0.166123638257E+03   -0.15450E-01   -0.40140E-01 14476   0.650E+00    0.105E+00
DAV:   4    -0.166123340725E+03    0.29753E-03   -0.19841E-02 14372   0.236E+00    0.101E+00
DAV:   5    -0.166124503452E+03   -0.11627E-02   -0.36197E-03 14452   0.108E+00    0.236E-01
DAV:   6    -0.166123673443E+03    0.83001E-03   -0.29556E-03 13668   0.162E+00    0.106E-01
DAV:   7    -0.166123696542E+03   -0.23099E-04   -0.44401E-04 14052   0.245E-01    0.770E-02
DAV:   8    -0.166123702278E+03   -0.57354E-05   -0.13686E-05  7748   0.939E-02    0.534E-02
DAV:   9    -0.166123686105E+03    0.16173E-04   -0.21305E-05  8028   0.117E-01    0.261E-02
DAV:  10    -0.166123687283E+03   -0.11779E-05   -0.40101E-06  6156   0.580E-02
   1 F= -.16612369E+03 E0= -.16612369E+03  d E =-.495802E-30

The lowest states of the two searches for KHgSb2O6, in the potential:
group  atoms  Å³/atom  meV/atom
P-1       20    16.16       0.0
P-1       20    16.15       0.0
P312      20    15.73       0.2
P312      20    15.73       0.2
P-6       20    15.75       0.4
P-1       20    16.43       1.2
C2        20    16.43       1.3
P-1       20    16.40       8.2
P-1       20    16.41       8.2
P-1       20    16.28       8.5
P-1       20    16.29       8.5
P-1       20    16.15       9.5

The lowest of them:
P-1; a 5.290, b 5.323, c 13.458, α 80.1, β 81.7, γ 60.2
K 2i 0.341 0.844 0.466
Hg 2i 0.634 0.028 0.917
Sb 2i 0.711 0.247 0.269
Sb 2i 0.047 0.573 0.273
O 2i 0.970 0.065 0.811
O 2i 0.364 0.483 0.358
O 2i 0.244 0.115 0.646
O 2i 0.393 0.317 0.188
O 2i 0.775 0.561 0.189
O 2i 0.037 0.724 0.643
K has 6 O at 2.56–2.88 Å; Hg has 3 O at 2.18–2.57 Å; Sb has 6 O at 1.97–2.03 Å.

The lowest states of the two searches for KAgHg2Sb4O12, in the potential:
group  atoms  Å³/atom  meV/atom
Pc        40    13.71       0.0
Pc        40    13.73       0.2
Pc        40    13.73       0.2
P1        40    13.72       1.9
P1        40    13.69       1.9
P1        40    13.69       1.9
P1        40    13.70       1.9
P21       40    13.73       2.2
P21       40    13.73       2.2
P1        40    13.67       2.2
P1        40    13.67       2.2
P21       40    13.77       3.6

The lowest of them:
Pc; a 7.315, b 10.358, c 7.240, α 90.0, β 90.4, γ 90.0
K 2a 0.219 0.045 0.362
Ag 2a 0.494 0.266 0.506
Hg 2a 0.690 0.480 0.623
Hg 2a 0.867 0.304 0.447
Sb 2a 0.472 0.246 0.008
Sb 2a 0.722 0.997 0.769
Sb 2a 0.977 0.751 0.500
Sb 2a 0.223 0.507 0.249
O 2a 0.415 0.367 0.806
O 2a 0.530 0.865 0.721
O 2a 0.723 0.068 0.521
O 2a 0.224 0.179 0.032
O 2a 0.519 0.884 0.319
O 2a 0.434 0.390 0.189
O 2a 0.724 0.314 0.997
O 2a 0.225 0.423 0.494
O 2a 0.927 0.888 0.324
O 2a 0.027 0.384 0.187
O 2a 0.032 0.367 0.801
O 2a 0.910 0.858 0.725
K has 6 O at 2.63–2.78 Å; Ag has 6 O at 2.48–2.75 Å; Hg has 3 O at 2.34–2.71 Å; Sb has 6 O at 1.94–2.02 Å; Ag–Hg contacts of 2.77 Å.

The lowest states of the two searches for AgHgSb2O6, in the potential:
group  atoms  Å³/atom  meV/atom
P-1       20    15.58       0.0
Imm2      20    13.57       0.4
Imm2      20    13.57       0.4
P-1       20    15.82       1.0
C2        20    15.74       2.2
C2        20    15.76       2.2
P1        20    14.58      22.1
P1        20    14.55      22.1
P1        20    14.64      22.1
Cm        20    14.70      22.2
P-1       20    14.56      23.9
C2        20    14.71      25.0

The lowest of them:
P-1; a 5.257, b 5.291, c 13.063, α 97.3, β 93.2, γ 119.2
Ag 2i 0.767 0.280 0.543
Hg 2i 0.849 0.449 0.913
Sb 2i 0.151 0.018 0.720
Sb 2i 0.490 0.687 0.720
O 2i 0.234 0.777 0.805
O 2i 0.851 0.018 0.805
O 2i 0.486 0.393 0.804
O 2i 0.174 0.313 0.637
O 2i 0.788 0.695 0.634
O 2i 0.400 0.923 0.632
Ag has 4 O at 2.30–2.43 Å; Hg has 3 O at 2.19–2.58 Å; Sb has 6 O at 1.97–2.02 Å.

The lowest states of the two searches for K2TlAgSb4O12, in the potential:
group  atoms  Å³/atom  meV/atom
Cm        40    13.88       0.0
P1        40    13.89       1.7
P1        40    13.89       1.9
P1        40    13.88       2.6
P1        40    13.87       2.7
P1        40    13.92       3.6
P1        40    13.92       3.9
P1        40    13.92       4.0
P1        40    13.88       4.1
P1        40    13.88       4.2
P1        40    13.89       4.3
P1        40    13.88       4.3

The lowest of them:
Cm; a 12.675, b 7.330, c 12.669, α 90.0, β 109.4, γ 90.0
K 4b 0.259 0.766 0.997
K 2a 0.746 0.000 0.234
K 2a 0.496 0.000 0.999
Tl 2a 0.932 0.000 0.485
Tl 2a 0.223 0.000 0.666
Ag 4b 0.746 0.245 0.494
Sb 4b 0.505 0.749 0.256
Sb 2a 0.256 0.000 0.257
Sb 2a 0.506 0.000 0.505
Sb 4b 0.505 0.249 0.754
Sb 2a 0.756 0.000 0.752
Sb 2a 0.006 0.000 0.005
O 4b 0.666 0.696 0.293
O 4b 0.539 0.200 0.417
O 4b 0.471 0.695 0.095
O 2a 0.969 0.000 0.289
O 2a 0.165 0.000 0.097
O 4b 0.345 0.193 0.220
O 2a 0.344 0.000 0.418
O 2a 0.538 0.000 0.220
O 4b 0.666 0.198 0.784
O 4b 0.542 0.694 0.914
O 4b 0.471 0.194 0.594
O 2a 0.468 0.000 0.788
O 2a 0.668 0.000 0.590
O 4b 0.345 0.695 0.717
O 2a 0.846 0.000 0.913
O 2a 0.038 0.000 0.715
K has 6 O at 2.58–2.69 Å; Tl has 6 O at 2.60–2.97 Å; Ag has 6 O at 2.45–2.74 Å; Sb has 6 O at 1.96–1.98 Å.

The lowest states of the two searches for KTlHg2Sb4O12, in the potential:
group  atoms  Å³/atom  meV/atom
P312      20    15.82       0.0
P1        40    16.58       4.9
P1        40    16.59       5.1
P1        40    16.60       5.5
P1        40    16.58       5.5
P1        40    16.58       6.0
P1        40    16.55       7.1
P-1       40    16.66       7.3
P1        20    16.77      10.9
Pc        40    16.46      12.9
P1        40    16.56      13.3
P1        40    16.53      13.4

The lowest of them:
P312; a 5.296, b 5.296, c 13.027, α 90.0, β 90.0, γ 120.0
K 1b 0.000 0.000 0.500
Tl 1e 0.667 0.333 0.000
Hg 2g 0.000 0.000 0.100
Sb 2i 0.667 0.333 0.719
Sb 2h 0.333 0.667 0.278
O 6l 0.002 0.625 0.358
O 6l 0.383 0.003 0.189
K has 6 O at 2.72 Å; Tl has 6 O at 2.96 Å; Hg has 3 O at 2.33 Å; Sb has 6 O at 1.95–2.03 Å.

The lowest states of the two searches for TlAgHg2Sb4O12, in the potential:
group  atoms  Å³/atom  meV/atom
Pc        40    13.73       0.0
Cc        40    13.72       0.1
Pc        40    13.70       0.2
Pc        40    13.69       0.4
Cc        40    13.73       1.4
Cc        40    13.73       1.4
P21       40    13.71       1.6
P1        40    13.71       1.7
P1        40    13.71       2.3
P1        60    13.70       2.6
P1        40    13.70       3.0
P1        40    13.72       3.3

The lowest of them:
Pc; a 7.271, b 7.292, c 12.622, α 90.0, β 124.9, γ 90.0
Tl 2a 0.316 0.282 0.944
Ag 2a 0.013 0.011 0.755
Hg 2a 0.918 0.803 0.535
Hg 2a 0.915 0.622 0.708
Sb 2a 0.516 0.504 0.752
Sb 2a 0.526 0.244 0.504
Sb 2a 0.524 0.003 0.754
Sb 2a 0.028 0.255 0.507
O 2a 0.206 0.061 0.632
O 2a 0.578 0.450 0.621
O 2a 0.455 0.558 0.880
O 2a 0.592 0.255 0.823
O 2a 0.199 0.455 0.624
O 2a 0.605 0.055 0.634
O 2a 0.851 0.960 0.891
O 2a 0.847 0.742 0.077
O 2a 0.460 0.755 0.684
O 2a 0.845 0.565 0.865
O 2a 0.457 0.953 0.881
O 2a 0.205 0.758 0.934
Tl has 4 O at 2.59–2.89 Å; Ag has 6 O at 2.46–2.69 Å; Hg has 3 O at 2.35–2.59 Å; Sb has 6 O at 1.94–2.03 Å.

The lowest states of the two searches for K2AgHgSb4O12, in the potential:
group  atoms  Å³/atom  meV/atom
P1        40    13.83       0.0
P1        40    13.83       0.0
P1        40    13.84       0.0
P1        40    13.84       0.1
P1        40    13.83       0.9
P1        40    13.80       1.3
P1        40    13.80       1.3
P1        40    13.81       2.4
P1        40    13.81       2.4
P1        40    13.80       3.0
P1        40    13.80       3.0
P1        40    13.80       3.1

The lowest of them:
P1; a 7.314, b 7.314, c 12.646, α 90.1, β 106.8, γ 119.8
K 0.530 0.515 0.046
K 0.049 0.270 0.758
K 0.513 0.770 0.744
K 0.516 0.230 0.743
Ag 0.483 0.233 0.252
Ag 0.016 0.766 0.253
Hg 0.431 0.818 0.250
Hg 0.430 0.997 0.430
Sb 0.998 0.497 0.002
Sb 0.001 0.747 0.750
Sb 0.001 0.997 0.002
Sb 0.502 0.000 0.001
Sb 0.995 0.993 0.498
Sb 0.002 0.247 0.252
Sb 0.000 0.494 0.499
Sb 0.502 0.499 0.498
O 0.923 0.009 0.337
O 0.323 0.103 0.041
O 0.934 0.715 0.040
O 0.319 0.904 0.843
O 0.924 0.407 0.338
O 0.325 0.721 0.049
O 0.076 0.977 0.660
O 0.679 0.891 0.966
O 0.074 0.285 0.969
O 0.682 0.089 0.161
O 0.073 0.589 0.659
O 0.678 0.284 0.965
O 0.939 0.521 0.843
O 0.319 0.598 0.533
O 0.932 0.211 0.536
O 0.325 0.409 0.337
O 0.935 0.910 0.841
O 0.322 0.200 0.526
O 0.068 0.477 0.162
O 0.681 0.389 0.466
O 0.071 0.780 0.464
O 0.679 0.583 0.660
O 0.071 0.086 0.162
O 0.680 0.782 0.466
K has 6 O at 2.59–2.74 Å; Ag has 6 O at 2.51–2.67 Å; Hg has 3 or 4 O at 2.42–2.90 Å (uncounted ones from 2.91); Sb has 6 O at 1.94–2.02 Å.

The lowest states of the two searches for K2TlHgSb4O12, in the potential:
group  atoms  Å³/atom  meV/atom
P1        40    16.04       0.0
P1        40    16.02       0.3
P1        40    15.97       0.3
P1        40    16.03       0.5
P1        40    16.24       1.0
P1        40    16.20       1.3
P-1       40    16.10       6.2
P1        40    16.01       6.7
P1        40    16.01       7.3
P1        40    14.03       7.4
P1        40    14.02       7.6
P1        40    16.03       7.6

The lowest of them:
P1; a 5.321, b 9.227, c 13.266, α 91.5, β 99.7, γ 90.5
K 0.253 0.401 0.535
K 0.724 0.578 0.461
K 0.756 0.918 0.539
K 0.940 0.175 0.023
Tl 0.028 0.808 0.960
Tl 0.219 0.068 0.445
Hg 0.582 0.570 0.076
Hg 0.397 0.419 0.918
Sb 0.835 0.251 0.740
Sb 0.832 0.583 0.732
Sb 0.149 0.399 0.260
Sb 0.142 0.730 0.261
Sb 0.337 0.752 0.731
Sb 0.345 0.083 0.745
Sb 0.630 0.899 0.253
Sb 0.641 0.232 0.259
O 0.907 0.412 0.650
O 0.997 0.714 0.645
O 0.495 0.610 0.645
O 0.757 0.423 0.821
O 0.187 0.237 0.829
O 0.174 0.616 0.818
O 0.227 0.564 0.177
O 0.805 0.370 0.176
O 0.787 0.743 0.175
O 0.074 0.566 0.347
O 0.485 0.371 0.348
O 0.984 0.265 0.346
O 0.414 0.919 0.654
O 0.495 0.218 0.658
O 0.003 0.109 0.663
O 0.255 0.916 0.823
O 0.678 0.726 0.816
O 0.685 0.118 0.831
O 0.722 0.063 0.174
O 0.287 0.867 0.173
O 0.301 0.256 0.175
O 0.570 0.067 0.344
O 0.969 0.872 0.340
O 0.479 0.771 0.347
K has 5 or 6 O at 2.57–3.14 Å; Tl has 3 or 4 O at 2.47–2.97 Å; Hg has 3 O at 2.20–2.49 Å; Sb has 6 O at 1.95–2.05 Å.

The lowest of them:
R-3; a 5.327, b 5.327, c 39.195, α 90.0, β 90.0, γ 120.0
K 6c 0.000 0.000 0.322
Tl 6c 0.000 0.000 0.189
Sb 6c 0.667 0.333 0.257
Sb 6c 0.333 0.667 0.255
O 18f 0.602 0.997 0.285
O 18f 0.382 0.002 0.228
K has 6 O at 2.56–2.85 Å; Tl has 3 O at 2.53 Å; Sb has 6 O at 1.98–2.00 Å.

The lowest states of the two searches for TlAgSb2O6, in the potential:
group  atoms  Å³/atom  meV/atom
Cc        40    13.63       0.0
C2        40    13.63       0.0
P1        60    13.63       0.4
P1        60    13.63       0.5
Ima2      20    13.64       0.7
Ima2      20    13.64       0.7
C2/c      40    13.63       0.7
P1        40    13.64       0.8
P1        60    13.63       0.8
C2        60    13.64       0.8
P1        60    13.64       0.9
Pc        40    13.64       1.0

The lowest of them:
Cc; a 12.584, b 7.283, c 12.618, α 90.0, β 109.4, γ 90.0
Tl 4a 0.094 0.273 0.781
Tl 4a 0.298 0.611 0.735
Ag 4a 0.763 0.740 0.009
Ag 4a 0.762 0.493 0.254
Sb 4a 0.004 0.750 0.756
Sb 4a 0.753 0.752 0.506
Sb 4a 0.003 0.503 0.504
Sb 4a 0.505 0.502 0.509
O 4a 0.163 0.450 0.539
O 4a 0.841 0.554 0.469
O 4a 0.667 0.554 0.547
O 4a 0.970 0.254 0.546
O 4a 0.164 0.749 0.846
O 4a 0.971 0.942 0.849
O 4a 0.039 0.560 0.665
O 4a 0.342 0.449 0.467
O 4a 0.968 0.546 0.842
O 4a 0.039 0.753 0.470
O 4a 0.842 0.761 0.668
O 4a 0.039 0.950 0.669
Tl has 5 O at 2.50–2.86 Å; Ag has 6 O at 2.47–2.70 Å; Sb has 6 O at 1.95–1.98 Å.

The lowest states of the two searches for K3TlSb4O12, in the potential:
group  atoms  Å³/atom  meV/atom
P-1       40    15.48       0.0
P-1       40    15.48       0.0
P21       40    15.48       0.1
P-1       40    15.53       0.4
P-1       40    15.53       0.4
P2        40    15.52       0.5
P-1       40    15.53       1.5
P-1       40    15.58       1.7
P-1       40    15.44       2.3
P-1       40    15.45       3.0
P-1       40    15.45       3.4
P1        40    15.46       3.5

The lowest of them:
P-1; a 5.348, b 9.267, c 12.866, α 103.8, β 90.0, γ 90.1
K 2i 0.751 0.423 0.042
K 2i 0.751 0.572 0.464
K 2i 0.751 0.929 0.535
Tl 2i 0.751 0.054 0.943
Sb 2i 0.753 0.663 0.743
Sb 2i 0.753 0.834 0.254
Sb 2i 0.750 0.172 0.264
Sb 2i 0.750 0.331 0.742
O 2i 0.049 0.332 0.835
O 2i 0.555 0.223 0.834
O 2i 0.644 0.527 0.834
O 2i 0.940 0.278 0.172
O 2i 0.547 0.337 0.350
O 2i 0.556 0.730 0.345
O 2i 0.148 0.533 0.348
O 2i 0.947 0.765 0.648
O 2i 0.557 0.834 0.827
O 2i 0.135 0.022 0.828
O 2i 0.051 0.834 0.346
O 2i 0.646 0.029 0.349
K has 5 or 6 O at 2.56–3.05 Å (uncounted ones from 3.12); Tl has 3 O at 2.45–2.56 Å; Sb has 6 O at 1.98–2.01 Å.

The lowest states of the two searches for HgSbO3, in the potential:
group  atoms  Å³/atom  meV/atom
C2/c      20    17.31       0.0
C2/c      20    17.31       0.0
C2/m      20    17.60       1.0
C2/m      20    17.60       1.0
P-31m     10    17.83       1.3
P-31m     10    17.82       1.3
P21/c     40    14.07       3.2
Ima2      20    14.10       3.4
I41md     20    13.74       7.5
C2        20    14.85      24.4
P1        20    14.99      33.2
P-1       20    14.84      63.7

The lowest of them:
P-1; a 5.256, b 5.256, c 14.430, α 91.3, β 91.3, γ 119.6
Hg 2i 0.486 0.602 0.923
Hg 2i 0.603 0.487 0.423
Sb 2i 0.869 0.132 0.250
Sb 2i 0.200 0.801 0.250
O 2i 0.148 0.457 0.176
O 2i 0.096 0.165 0.827
O 2i 0.526 0.089 0.174
O 2i 0.088 0.525 0.674
O 2i 0.166 0.097 0.327
O 2i 0.456 0.146 0.676
Hg has 3 O at 2.19–2.56 Å; Sb has 6 O at 1.97–2.01 Å.

Further known sources of error: forms, sites, paths or phases that the search missed.
